# Phonons of TbHf2F11 in DFT: TbPrHf2F14

Calculated with VASP (r²SCAN+rVV10) and phonopy.

## The displacements

| Run | Atom | Displacement (Å) | Energy above the undisplaced cell (meV) | Restoring force over displacement (eV/Å²) | Electronic steps |
| --- | --- | --- | --- | --- | --- |
| 1 | F 1 | −0.0000 −0.0200 0.0000 | 4.59 | 6.897 | 10 |
| 2 | F 1 | 0.0000 0.0000 0.0200 | 5.00 | 9.149 | 10 |
| 3 | F 1 | −0.0169 0.0073 0.0078 | 4.05 | 4.636 | 10 |
| 4 | F 25 | −0.0169 0.0073 0.0078 | 4.34 | 6.064 | 10 |
| 5 | F 25 | −0.0000 −0.0200 0.0000 | 5.61 | 18.188 | 10 |
| 6 | F 31 | −0.0169 0.0073 0.0078 | 5.66 | 12.173 | 10 |
| 7 | F 31 | −0.0000 −0.0200 0.0000 | 3.57 | 8.167 | 10 |
| 8 | F 43 | −0.0000 −0.0200 0.0000 | 5.06 | 9.804 | 10 |
| 9 | F 43 | 0.0000 0.0000 0.0200 | 5.21 | 10.134 | 10 |
| 10 | F 43 | −0.0169 0.0073 0.0078 | 5.27 | 10.280 | 10 |
| 11 | Tb 67 | −0.0169 0.0073 0.0078 | 6.40 | 16.118 | 10 |
| 12 | Hf 73 | −0.0169 0.0073 0.0078 | 9.93 | 33.708 | 10 |
| 13 | Hf 73 | −0.0000 −0.0200 0.0000 | 8.64 | 33.074 | 10 |
| 14 | F 1 | 0.0000 0.0200 0.0000 | 4.56 | 6.912 | 10 |
| 15 | F 1 | 0.0000 0.0000 −0.0200 | 5.10 | 9.482 | 10 |
| 16 | F 1 | 0.0169 −0.0073 −0.0078 | 4.19 | 4.685 | 10 |
| 17 | F 31 | 0.0169 −0.0073 −0.0078 | 5.67 | 12.509 | 10 |
| 18 | F 31 | 0.0000 0.0200 0.0000 | 3.71 | 8.254 | 10 |
| 19 | F 43 | 0.0000 0.0200 0.0000 | 5.17 | 9.615 | 10 |
| 20 | F 43 | 0.0000 0.0000 −0.0200 | 5.30 | 10.553 | 10 |
| 21 | F 43 | 0.0169 −0.0073 −0.0078 | 5.24 | 10.481 | 10 |
| 22 | Tb 67 | 0.0169 −0.0073 −0.0078 | 6.38 | 16.095 | 10 |
| 23 | Hf 73 | 0.0169 −0.0073 −0.0078 | 9.90 | 33.565 | 10 |
| 24 | Hf 73 | 0.0000 0.0200 0.0000 | 8.53 | 32.855 | 10 |
| 25 | F 25 | 0.0169 −0.0073 −0.0078 | 4.45 | 6.051 | 10 |
| 26 | F 25 | 0.0000 0.0200 0.0000 | 5.66 | 18.155 | 10 |

## The run that the report quotes

```
DAV:   4    -0.129683721384E+04    0.65644E-01   -0.40618E-01  1224   0.250E+00    0.224E+00
DAV:   5    -0.129683583227E+04    0.13816E-02   -0.31371E-02  1200   0.632E-01    0.216E+00
DAV:   6    -0.129683579168E+04    0.40589E-04   -0.17460E-03  1296   0.159E-01    0.184E-01
DAV:   7    -0.129683576784E+04    0.23841E-04   -0.11360E-04  1320   0.380E-02    0.611E-02
DAV:   8    -0.129683573570E+04    0.32145E-04   -0.21771E-05  1016   0.177E-02    0.884E-02
DAV:   9    -0.129683574212E+04   -0.64216E-05   -0.15504E-06   648   0.620E-03    0.698E-03
DAV:  10    -0.129683574191E+04    0.20515E-06   -0.63478E-07   600   0.399E-03
   1 F= -.12968357E+04 E0= -.12968357E+04  d E =-.631804E-42
```

```
  FREE ENERGIE OF THE ION-ELECTRON SYSTEM (eV)
  ---------------------------------------------------
  free  energy   TOTEN  =     -1296.83574191 eV

  energy  without entropy=    -1296.83574191  energy(sigma->0) =    -1296.83574191
 POSITION                                       TOTAL-FORCE (eV/Angst)
 -----------------------------------------------------------------------------------
     -5.60391     -4.19788     11.95288         0.024164     -0.064673      0.056024
     -9.44108      0.73075      6.67360        -0.009618      0.006194     -0.002823
     -1.76674      0.73075      6.67360        -0.003121      0.001874     -0.000290
     -9.74476     -5.65938      9.16422         0.018697     -0.001433      0.010008
     -2.07042     -5.65938      9.16422        -0.000459     -0.000300     -0.003376
     -5.90759     -0.73075      3.88495         0.010440     -0.003222      0.009001
     -9.74476     -5.65938     11.95288         0.018697     -0.001433     -0.010008
     -2.07042     -5.65938      1.39433        -0.000459     -0.000300      0.003376
     -5.90759     -0.73075      6.67360         0.010440     -0.003222     -0.009001
     -9.74476     -4.19788     14.44350         0.001761     -0.001868     -0.003472
     -2.07042     -4.19788      3.88495        -0.000184     -0.000112     -0.003126
     -5.90759      0.73075      9.16422         0.012458      0.019995      0.005082
     -5.60391     -4.19788      9.16422         0.024164     -0.064673     -0.056024
     -9.44108      0.73075     14.44350        -0.009618      0.006194      0.002823
     -1.76674      0.73075      3.88495        -0.003121      0.001874      0.000290
     -5.60391     -5.65938      6.67360        -0.002034      0.003043      0.007313
     -9.44108     -0.73075     11.95288        -0.015449     -0.000306      0.000033
     -1.76674     -0.73075      1.39433         0.001400      0.001171      0.005566
     -5.60391     -5.65938      3.88495        -0.002034      0.003043     -0.007313
     -9.44108     -0.73075      9.16422        -0.015449     -0.000306     -0.000033
     -1.76674     -0.73075      9.16422         0.001400      0.001171     -0.005566
     -9.74476     -4.19788      6.67360         0.001761     -0.001868      0.003472
     -2.07042     -4.19788      6.67360        -0.000184     -0.000112      0.003126
     -5.90759      0.73075     11.95288         0.012458      0.019995     -0.005082
     -7.67433     -4.92863     10.55855        -0.050577     -0.112172     -0.000000
     -0.00000     -4.92863      0.00000        -0.002052     -0.001790     -0.000000
     -3.83717      0.00000      5.27928         0.002923      0.003349     -0.000000
     -7.67433     -4.92863      5.27927         0.002844     -0.005070     -0.000000
     -0.00000     -4.92863      5.27928        -0.005387      0.007449     -0.000000
     -3.83717      0.00000     10.55855         0.001374      0.013465     -0.000000
     -0.99342     -7.07426      5.27928        -0.004552     -0.004043     -0.000000
     -4.83059     -2.14563     10.55855        -0.029808     -0.062010     -0.000000
     -8.66775      2.78300      5.27927         0.005834     -0.001072     -0.000000
     -2.84375     -7.71163     10.55855        -0.004854      0.006128     -0.000000
     -6.68091     -2.78300      5.27927        -0.000583      0.000658     -0.000000
    -10.51808      2.14563     10.55855         0.011336      0.009587     -0.000000
     -6.68091      2.78300     10.55855        -0.017272      0.020523     -0.000000
    -10.51808     -2.14563      5.27928        -0.006144     -0.003265     -0.000000
     -2.84375     -2.14563      5.27928        -0.000688     -0.005585     -0.000000
     -8.66775     -2.78300     10.55855         0.024934     -0.027139     -0.000000
     -0.99342     -2.78300     10.55855         0.006973     -0.000112     -0.000000
     -4.83059     -7.71163      5.27928         0.002340      0.005642     -0.000000
     -6.89410     -1.80120     12.04372         0.009657     -0.103850     -0.087659
    -10.73127      3.12743      6.76444         0.001298     -0.003150      0.002170
     -3.05693     -6.72983      6.76444        -0.002602      0.000465      0.003711
     -8.45457      1.80120      9.07338        -0.003215      0.023186      0.012414
     -0.78023     -8.05606      9.07338        -0.001273      0.005703      0.000568
     -4.61740     -3.12743      3.79411        -0.000471     -0.004099     -0.006296
     -8.45457      1.80120     12.04372        -0.003215      0.023186     -0.012414
     -0.78023     -8.05606      1.48517        -0.001273      0.005703     -0.000568
     -4.61740     -3.12743      6.76444        -0.000471     -0.004099      0.006296
     -4.61740     -6.72983      9.07338        -0.004703      0.008441     -0.002658
     -8.45457     -1.80120     14.35266        -0.004826     -0.011229      0.009312
     -0.78023     -1.80120      3.79411         0.000969     -0.006330      0.001313
     -6.89410     -1.80120      9.07338         0.009657     -0.103850      0.087659
    -10.73127      3.12743     14.35266         0.001298     -0.003150     -0.002170
     -3.05693     -6.72983      3.79411        -0.002602      0.000465     -0.003711
    -10.73127     -3.12743     12.04372        -0.002849     -0.001041      0.004202
     -3.05693     -3.12743      1.48517        -0.000604     -0.009615      0.009660
     -6.89410      1.80120      6.76444         0.004447      0.015595     -0.004519
    -10.73127     -3.12743      9.07338        -0.002849     -0.001041     -0.004202
     -3.05693     -3.12743      9.07338        -0.000604     -0.009615     -0.009660
     -6.89410      1.80120      3.79411         0.004447      0.015595      0.004519
     -4.61740     -6.72983     12.04372        -0.004703      0.008441      0.002658
     -8.45457     -1.80120      6.76444        -0.004826     -0.011229     -0.009312
     -0.78023     -1.80120      6.76444         0.000969     -0.006330     -0.001313
      0.00000      0.00000      7.91891        -0.008732      0.005330      0.006886
     -3.83717     -4.92863      2.63964         0.037967     -0.003450      0.025727
     -7.67433     -0.00000      7.91891         0.019126     -0.053756      0.032430
      0.00000      0.00000      2.63964        -0.008732      0.005330     -0.006886
     -3.83717     -4.92863      7.91891         0.037967     -0.003450     -0.025727
     -7.67433     -0.00000     13.19819         0.019126     -0.053756     -0.032430
     -6.63224     -3.16302     10.55855        -0.027220      0.662244     -0.000000
    -10.46941      1.78561      5.27928         0.001751     -0.007026     -0.000000
     -2.79508     -8.07165      5.27928         0.002749     -0.006638     -0.000000
     -8.71642      3.14302     10.55855        -0.055021     -0.099256     -0.000000
     -1.04209     -6.71424     10.55855         0.009781     -0.004571     -0.000000
     -4.87926     -1.78561      5.27927        -0.016497      0.016121     -0.000000
     -4.87926      1.78561     10.55855         0.004156     -0.063212     -0.000000
     -8.71642     -3.14302      5.27928         0.005151      0.022095     -0.000000
     -1.04209     -3.14302      5.27928        -0.001462     -0.003217     -0.000000
    -10.46941     -1.78561     10.55855         0.039391      0.006244      0.000000
     -2.79508     -1.78561     10.55855        -0.055179      0.005227     -0.000000
     -6.63224     -6.71424      5.27928        -0.008730     -0.017677     -0.000000
 -----------------------------------------------------------------------------------
    total drift:                               -0.000695     -0.000505      0.000139
```

## Frequencies at the wave vectors that the supercell holds, in THz

(0.333, 0.333, −0.333): 0.82 0.97 1.56 2.11 2.38 2.47 2.50 2.53 2.71 2.79 3.02 3.13 3.32 3.33 3.41 3.61 3.69 3.76 3.79 4.20 4.33 4.35 4.42 4.59 4.75 5.03 5.10 5.15 5.27 5.43 5.74 5.85 5.88 6.06 6.20 6.28 6.45 6.68 6.71 6.90 7.01 7.07 7.15 7.21 7.28 7.37 7.59 7.72 7.74 8.35 8.66 8.98 9.09 9.20 9.35 9.60 9.65 10.11 10.23 10.25 11.28 11.36 13.14 13.34 13.66 13.67 13.90 13.99 14.18 14.42 14.53 14.59 14.82 14.86 14.87 15.23 15.45 15.81 18.46 18.52 18.97 19.87 19.92 20.71

Further known sources of error: the phonons' missing dipole–dipole term.
